# Powder patterns and thermal motion: NaB4SbF16, polymorph S17

DFT here is VASP in r²SCAN+rVV10.

The nominal charges in NaB4SbF16 are Na +1, B +3, Sb +3 and F -1.

Conventional cell of polymorph S17 at 300 K, from DFT's static cell and the learned potential's expansion by zero-point and thermal motion together
| Space group | a (Å) | b | c | α (°) | β | γ |
| --- | --- | --- | --- | --- | --- | --- |
| P1 | 5.289 | 6.653 | 9.123 | 101.8 | 98.1 | 111.8 |

Its highest X-ray peaks from 2θ = 3.1° to 70°, simulated for a wavelength of 1.5406 Å and lines 0.12° wide, each given by the reflection that adds the most at its top, and how far the learned potential's own cell would shift that
| h k l | d (Å) | 2θ (°) | Peak's height (highest = 100) | Shift in 2θ (°) |
| --- | --- | --- | --- | --- |
| 0 0 1 | 8.671 | 10.19 | 100 | −0.25 |
| 0 1 0 | 5.930 | 14.93 | 47 | −0.22 |
| 1 −1 0 | 4.811 | 18.43 | 48 | −0.04 |
| 1 0 1 | 3.811 | 23.32 | 97 | −0.62 |
| 1 0 −2 | 3.675 | 24.20 | 64 | −0.29 |
| 0 2 −1 | 3.082 | 28.95 | 48 | −0.23 |

Mean square displacements in S17 at 300 K, in the learned potential (Å²)
| B | F | Na | Sb |
| --- | --- | --- | --- |
| 0.0246 | 0.0402 | 0.0259 | 0.0188 |

Limits and warnings
Texture, absorption, anomalous scattering and diffuse scattering are left out.
Neutrons are strongly absorbed by natural B, and that absorption is left out.
With the force constants interpolated between the supercell's own wave vectors, S17 has imaginary modes down to 0.20i THz, which are left out of any sum that meets them. At q = (−1/17, 1/17, −1/17) in the conventional cell's reciprocal axes, interpolation gives 0.20i THz, and a supercell that holds that wave vector gives 0.23 THz. So that mode is an artefact of the interpolation.
In S17 48% of the rms force at 300 K isn't harmonic, so its values at that temperature and above are rough.
No separate long-range electric term is added to the phonons, so the splitting of longitudinal from transverse optical modes is missing at Γ and rough near it.
